# A search under pressure: CrGaS3O12

DFT here is VASP in r²SCAN+rVV10.

S1 at 5 GPa, as DFT relaxed it:
R-3; a 7.854, b 7.854, c 21.624, α 90.0, β 90.0, γ 120.0
Cr 6c 0.333 0.667 0.014
Ga 6c 0.667 0.333 0.191
S 18f 0.374 0.332 0.083
O 18f 0.204 0.995 0.191
O 18f 0.231 0.797 0.267
O 18f 0.783 0.942 0.087
O 18f 0.765 0.198 0.036
Cr has 6 O at 1.94–1.95 Å; Ga has 6 O at 1.93–1.94 Å; S has 4 O at 1.46–1.47 Å.

VASP's OSZICAR for S1 at 5 GPa, and the stress from its OUTCAR, to which the script adds a correction for the finite basis (the Pulay stress):
       N       E                     dE             d eps       ncg     rms          rms(c)
DAV:   1     0.508302414327E+04    0.50830E+04   -0.11433E+05 13816   0.200E+03
DAV:   2     0.578774472709E+03   -0.45042E+04   -0.42601E+04 16768   0.102E+03
DAV:   3    -0.322129435033E+03   -0.90090E+03   -0.84842E+03 23340   0.448E+02
DAV:   4    -0.407084248505E+03   -0.84955E+02   -0.83437E+02 25896   0.178E+02
DAV:   5    -0.410892003994E+03   -0.38078E+01   -0.36381E+01 24312   0.313E+01
DAV:   6    -0.411312341603E+03   -0.42034E+00   -0.39337E+00 25928   0.983E+00    0.466E+01
DAV:   7    -0.303636743418E+03    0.10768E+03   -0.63023E+01 23776   0.626E+01    0.277E+01
DAV:   8    -0.297605768618E+03    0.60310E+01   -0.24267E+01 25568   0.310E+01    0.177E+01
DAV:   9    -0.297340637422E+03    0.26513E+00   -0.60096E+00 25128   0.134E+01    0.113E+01
DAV:  10    -0.297835903782E+03   -0.49527E+00   -0.13834E+00 24472   0.135E+01    0.356E+00
DAV:  11    -0.297889505338E+03   -0.53602E-01   -0.17443E-01 24208   0.330E+00    0.135E+00
DAV:  12    -0.297880296521E+03    0.92088E-02   -0.90767E-02 25368   0.339E+00    0.823E-01
DAV:  13    -0.297881824570E+03   -0.15280E-02   -0.12554E-02 24160   0.886E-01    0.530E-01
DAV:  14    -0.297882535589E+03   -0.71102E-03   -0.29924E-03 24616   0.370E-01    0.422E-01
DAV:  15    -0.297882456031E+03    0.79558E-04   -0.11991E-03 25056   0.212E-01    0.178E-01
DAV:  16    -0.297882370251E+03    0.85781E-04   -0.37355E-04 24560   0.146E-01    0.170E-01
DAV:  17    -0.297882059691E+03    0.31056E-03   -0.22398E-04 21280   0.712E-02    0.478E-02
DAV:  18    -0.297882170087E+03   -0.11040E-03   -0.85966E-05 19464   0.837E-02    0.891E-02
DAV:  19    -0.297882087368E+03    0.82719E-04   -0.15594E-05 12776   0.331E-02    0.397E-02
DAV:  20    -0.297882103136E+03   -0.15768E-04   -0.58644E-06 11456   0.334E-02    0.527E-02
DAV:  21    -0.297882053359E+03    0.49776E-04   -0.39890E-06 11492   0.257E-02    0.214E-02
DAV:  22    -0.297882057203E+03   -0.38438E-05   -0.26634E-06 11304   0.240E-02
   1 F= -.29788206E+03 E0= -.29788206E+03  d E =-.149381E-11  mag=     6.0000
  in kB      45.67560    45.67560    45.54699    -0.00247     0.00000    -0.00000
  external pressure =       45.63 kB  Pullay stress =        0.00 kB

S2 at 5 GPa, as DFT relaxed it:
R3; a 7.853, b 7.853, c 21.621, α 90.0, β 90.0, γ 120.0
Cr 3a 0.000 0.000 0.070
Cr 3a 0.333 0.667 0.228
Ga 3a 0.667 0.333 0.198
Ga 3a 0.333 0.667 0.021
S 9b 0.041 0.375 0.130
S 9b 0.371 0.330 0.295
O 9b 0.099 0.564 0.280
O 9b 0.839 0.781 0.125
O 9b 0.534 0.657 0.071
O 9b 0.804 0.569 0.248
O 9b 0.898 0.436 0.147
O 9b 0.156 0.217 0.299
O 9b 0.237 0.804 0.177
O 9b 0.004 0.794 0.022
Cr has 6 O at 1.94–1.95 Å; Ga has 6 O at 1.93–1.94 Å; S has 4 O at 1.46–1.48 Å.

VASP's OSZICAR for S2 at 5 GPa, and the stress from its OUTCAR, to which the script adds a correction for the finite basis (the Pulay stress):
       N       E                     dE             d eps       ncg     rms          rms(c)
DAV:   1     0.509123106393E+04    0.50912E+04   -0.11419E+05 13696   0.201E+03
DAV:   2     0.588886069348E+03   -0.45023E+04   -0.42580E+04 16640   0.102E+03
DAV:   3    -0.320576108945E+03   -0.90946E+03   -0.85566E+03 23400   0.450E+02
DAV:   4    -0.407157416386E+03   -0.86581E+02   -0.85058E+02 25832   0.180E+02
DAV:   5    -0.411125449263E+03   -0.39680E+01   -0.37792E+01 24576   0.322E+01
DAV:   6    -0.411546444051E+03   -0.42099E+00   -0.39889E+00 25864   0.998E+00    0.461E+01
DAV:   7    -0.303857612105E+03    0.10769E+03   -0.63809E+01 24056   0.614E+01    0.276E+01
DAV:   8    -0.297467072248E+03    0.63905E+01   -0.25185E+01 25264   0.317E+01    0.173E+01
DAV:   9    -0.297310752251E+03    0.15632E+00   -0.56571E+00 25128   0.131E+01    0.113E+01
DAV:  10    -0.297809297073E+03   -0.49854E+00   -0.13523E+00 24432   0.134E+01    0.348E+00
DAV:  11    -0.297859741990E+03   -0.50445E-01   -0.16498E-01 23928   0.362E+00    0.129E+00
DAV:  12    -0.297850308372E+03    0.94336E-02   -0.80268E-02 25080   0.297E+00    0.835E-01
DAV:  13    -0.297852087081E+03   -0.17787E-02   -0.99542E-03 24352   0.843E-01    0.589E-01
DAV:  14    -0.297852509120E+03   -0.42204E-03   -0.40705E-03 24328   0.693E-01    0.405E-01
DAV:  15    -0.297852240324E+03    0.26880E-03   -0.20141E-03 25312   0.390E-01    0.113E-01
DAV:  16    -0.297852231232E+03    0.90916E-05   -0.51796E-04 23656   0.159E-01    0.123E-01
DAV:  17    -0.297851966442E+03    0.26479E-03   -0.25729E-04 22704   0.789E-02    0.529E-02
DAV:  18    -0.297852060452E+03   -0.94010E-04   -0.11025E-04 19824   0.877E-02    0.725E-02
DAV:  19    -0.297851889443E+03    0.17101E-03   -0.39238E-05 15432   0.464E-02    0.197E-02
DAV:  20    -0.297852025950E+03   -0.13651E-03   -0.10191E-05 11848   0.445E-02    0.732E-02
DAV:  21    -0.297851979971E+03    0.45979E-04   -0.47766E-06 11452   0.306E-02    0.428E-02
DAV:  22    -0.297851961412E+03    0.18559E-04   -0.31009E-06 11016   0.272E-02    0.311E-02
DAV:  23    -0.297851953613E+03    0.77994E-05   -0.23883E-06 11156   0.205E-02
   1 F= -.29785195E+03 E0= -.29785195E+03  d E =-.291613E-13  mag=     6.0000
  in kB      43.79253    43.79253    43.68640     0.00196    -0.00000     0.00000
  external pressure =       43.76 kB  Pullay stress =        0.00 kB

S4 at 5 GPa, as DFT relaxed it:
R-3; a 7.854, b 7.854, c 21.633, α 90.0, β 90.0, γ 120.0
Cr 6c 0.000 0.000 0.142
Ga 6c 0.333 0.667 0.318
S 18f 0.668 0.627 0.082
O 18f 0.203 0.769 0.267
O 18f 0.782 0.842 0.086
O 18f 0.002 0.794 0.191
O 18f 0.763 0.568 0.035
Cr has 6 O at 1.94–1.95 Å; Ga has 6 O at 1.93–1.94 Å; S has 4 O at 1.46–1.47 Å.

VASP's OSZICAR for S4 at 5 GPa, and the stress from its OUTCAR, to which the script adds a correction for the finite basis (the Pulay stress):
       N       E                     dE             d eps       ncg     rms          rms(c)
DAV:   1     0.507486598595E+04    0.50749E+04   -0.11433E+05 13800   0.200E+03
DAV:   2     0.572260364256E+03   -0.45026E+04   -0.42564E+04 16828   0.102E+03
DAV:   3    -0.323232156247E+03   -0.89549E+03   -0.84380E+03 23424   0.447E+02
DAV:   4    -0.407412179824E+03   -0.84180E+02   -0.82738E+02 25792   0.177E+02
DAV:   5    -0.411187339040E+03   -0.37752E+01   -0.36278E+01 24736   0.322E+01
DAV:   6    -0.411552716016E+03   -0.36538E+00   -0.35088E+00 25832   0.960E+00    0.442E+01
DAV:   7    -0.304749875533E+03    0.10680E+03   -0.41652E+01 23632   0.580E+01    0.274E+01
DAV:   8    -0.296910734702E+03    0.78391E+01   -0.35234E+01 25224   0.390E+01    0.160E+01
DAV:   9    -0.297312832108E+03   -0.40210E+00   -0.35307E+00 24624   0.107E+01    0.113E+01
DAV:  10    -0.297784746467E+03   -0.47191E+00   -0.15110E+00 24544   0.108E+01    0.348E+00
DAV:  11    -0.297817974444E+03   -0.33228E-01   -0.17145E-01 23872   0.363E+00    0.131E+00
DAV:  12    -0.297811301048E+03    0.66734E-02   -0.76258E-02 25032   0.187E+00    0.839E-01
DAV:  13    -0.297813809525E+03   -0.25085E-02   -0.10413E-02 24248   0.682E-01    0.667E-01
DAV:  14    -0.297813559031E+03    0.25049E-03   -0.75467E-03 24648   0.710E-01    0.326E-01
DAV:  15    -0.297813577165E+03   -0.18134E-04   -0.14278E-03 24840   0.243E-01    0.227E-01
DAV:  16    -0.297813408643E+03    0.16852E-03   -0.49160E-04 24472   0.131E-01    0.181E-01
DAV:  17    -0.297813296400E+03    0.11224E-03   -0.16374E-04 19920   0.665E-02    0.136E-01
DAV:  18    -0.297813022983E+03    0.27342E-03   -0.17991E-04 22784   0.705E-02    0.308E-02
DAV:  19    -0.297813065741E+03   -0.42758E-04   -0.39154E-05 16064   0.450E-02    0.439E-02
DAV:  20    -0.297812915745E+03    0.15000E-03   -0.14986E-05 12368   0.416E-02    0.473E-02
DAV:  21    -0.297813070393E+03   -0.15465E-03   -0.71126E-06 11544   0.395E-02    0.483E-02
DAV:  22    -0.297813042923E+03    0.27470E-04   -0.37319E-06 11456   0.266E-02    0.312E-02
DAV:  23    -0.297813026332E+03    0.16591E-04   -0.28637E-06 11248   0.236E-02    0.206E-02
DAV:  24    -0.297813018480E+03    0.78526E-05   -0.22884E-06 11160   0.204E-02
   1 F= -.29781302E+03 E0= -.29781302E+03  d E =-.190709E-11  mag=     6.0000
  in kB      43.72427    43.72427    43.37592     0.00126    -0.00000     0.00000
  external pressure =       43.61 kB  Pullay stress =        0.00 kB

